# A test for a moment under strain for S1289: KRbTlV3Cl9

Its self-consistent runs, the preliminary ones and those for corrections included. Energies and band edges depend on the cutoff and k-points, and different programs and functionals share no zero. A gap that is reported also takes in k-points off these meshes
| Program | Functional | Cutoff (eV) | Cell | Å³/atom | k-points | Energy (eV) | Band edges on its mesh (eV) | Pressure (GPa) | Largest force (eV/Å) |
| --- | --- | --- | --- | --- | --- | --- | --- | --- | --- |
| Our DFT code | r2scan+rvv10 (spin) | 420 | Rb4K4Tl4V12Cl36 | 23.855 | 10 | −139181.73441 | 6.0695 8.3471 | −0.166 | 0.1874 |
| Our DFT code | r2scan+rvv10 (spin) | 420 | Rb4K4Tl4V12Cl36 | 23.855 | 10 | −139181.62698 | 6.1464 8.3645 | −0.057 | 0.0203 |
| Our DFT code | r2scan+rvv10 (spin) | 420 | Rb4K4Tl4V12Cl36 | 23.855 | 10 | −139181.73017 | 6.0549 8.3906 | −0.164 | 0.1921 |
| Our DFT code | r2scan+rvv10 (spin) | 420 | Rb4K4Tl4V12Cl36 | 23.855 | 10 | −139181.70884 | 6.0266 8.3819 | −0.148 | 0.1914 |
| Our DFT code | r2scan+rvv10 (spin) | 420 | Rb4K4Tl4V12Cl36 | 23.855 | 10 | −139181.70613 | 6.0417 8.3764 | −0.147 | 0.2038 |
| Our DFT code | r2scan+rvv10 (spin) | 420 | Rb4K4Tl4V12Cl36 | 23.855 | 10 | −139181.76928 | 6.0734 8.3995 | −0.161 | 0.1952 |
| Our DFT code | r2scan+rvv10 (spin) | 420 | Rb4K4Tl4V12Cl36 | 23.855 | 10 | −139181.68227 | 6.0355 8.3762 | −0.131 | 0.1608 |
| Our DFT code | r2scan+rvv10 (spin) | 420 | Rb4K4Tl4V12Cl36 | 23.855 | 10 | −139181.71036 | 6.0420 8.3568 | −0.149 | 0.1845 |
| Our DFT code | r2scan+rvv10 (spin) | 420 | Rb4K4Tl4V12Cl36 | 23.855 | 10 | −139181.70802 | 6.0920 8.3712 | −0.139 | 0.2033 |
| Our DFT code | r2scan+rvv10 (spin) | 420 | Rb4K4Tl4V12Cl36 | 23.855 | 10 | −139181.70952 | 6.0226 8.3676 | −0.149 | 0.1855 |
| Our DFT code | r2scan+rvv10 (spin) | 420 | Rb4K4Tl4V12Cl36 | 23.855 | 10 | −139181.74888 | 6.0585 8.3915 | −0.162 | 0.1953 |
| Our DFT code | r2scan+rvv10 (spin) | 420 | Rb4K4Tl4V12Cl36 | 23.855 | 10 | −139181.75031 | 6.0741 8.3886 | −0.162 | 0.1972 |
| Our DFT code | r2scan+rvv10 (non-collinear) | 420 | Rb4K4Tl4V12Cl36 | 23.855 | 10 | −139181.75125 | 6.0690 8.3923 |  |  |
| Our DFT code | r2scan+rvv10 (spin) | 420 | Rb4K4Tl4V12Cl36 | 23.855 | 10 | −139181.74905 | 6.0659 8.3723 | −0.162 | 0.1982 |
| Our DFT code | r2scan+rvv10 (spin) | 420 | Rb4K4Tl4V12Cl36 | 23.855 | 10 | −139181.75025 | 6.0676 8.3959 | −0.162 | 0.1915 |
| Our DFT code | r2scan+rvv10 (spin) | 420 | Rb4K4Tl4V12Cl36 | 23.855 | 10 | −139181.76605 | 6.0804 8.3841 | −0.159 | 0.1950 |
| Our DFT code | r2scan+rvv10 (spin) | 500 | Rb4K4Tl4V12Cl36 | 23.855 | 10 | −139181.81603 | 6.0645 8.3599 | −0.165 | 0.1869 |
| Our DFT code | r2scan+rvv10 (spin) | 500 | Rb4K4Tl4V12Cl36 | 23.683 | 6 | −139181.94260 | 6.1351 8.4833 | −0.003 | 0.0043 |
| Our DFT code | r2scan+rvv10 (spin) | 500 | Rb4K4Tl4V12Cl36 | 23.683 | 10 | −139181.94283 | 6.1330 8.4833 | −0.003 | 0.0043 |
